# A pull to the peak of the stress for S1: Cs2SrRhCl7

Its self-consistent runs. A gap that is reported also takes in k-points off these meshes
| Program | Functional | Cutoff (eV) | Cell | Å³/atom | k-points | Energy (eV) | Band edges on its mesh (eV) | Pressure (GPa) | Largest force (eV/Å) |
| --- | --- | --- | --- | --- | --- | --- | --- | --- | --- |
| Our DFT code | r2scan+rvv10 | 500 | Cs4Sr2Rh2Cl14 | 29.615 | 10 | −57873.21419 | 3.4453 5.5604 | −0.091 | 0.0012 |
| Our DFT code | r2scan+rvv10 | 500 | Cs4Sr2Rh2Cl14 | 29.912 | 10 | −57873.20486 | 3.3455 5.4616 | −0.290 | 0.0006 |
| Our DFT code | r2scan+rvv10 | 500 | Cs4Sr2Rh2Cl14 | 29.912 | 10 | −57873.20718 | 3.3417 5.4766 | −0.277 | 0.0008 |
| Our DFT code | r2scan+rvv10 | 500 | Cs4Sr2Rh2Cl14 | 29.614 | 10 | −57873.21335 | 3.4439 5.5626 | −0.082 | 0.0009 |
| Our DFT code | r2scan+rvv10 | 500 | Cs4Sr2Rh2Cl14 | 29.610 | 10 | −57873.21440 | 3.4473 5.5626 | −0.088 | 0.0014 |
| Our DFT code | r2scan+rvv10 | 500 | Cs4Sr2Rh2Cl14 | 29.958 | 10 | −57873.14388 | 3.3641 5.4701 | −0.106 | 0.0017 |
| Our DFT code | r2scan+rvv10 | 500 | Cs4Sr2Rh2Cl14 | 30.191 | 10 | −57873.15072 | 3.2901 5.3935 | −0.283 | 0.0005 |
| Our DFT code | r2scan+rvv10 | 500 | Cs4Sr2Rh2Cl14 | 30.153 | 10 | −57873.15117 | 3.3032 5.4056 | −0.261 | 0.0014 |
| Our DFT code | r2scan+rvv10 | 500 | Cs4Sr2Rh2Cl14 | 30.142 | 10 | −57873.15118 | 3.3072 5.4097 | −0.253 | 0.0008 |
| Our DFT code | r2scan+rvv10 | 500 | Cs4Sr2Rh2Cl14 | 30.822 | 10 | −57872.99255 | 3.1360 5.2356 | −0.426 | 0.0025 |
| Our DFT code | r2scan+rvv10 | 500 | Cs4Sr2Rh2Cl14 | 30.786 | 10 | −57872.99282 | 3.1483 5.2443 | −0.405 | 0.0011 |
| Our DFT code | r2scan+rvv10 | 500 | Cs4Sr2Rh2Cl14 | 31.394 | 10 | −57872.78455 | 2.9948 5.1032 | −0.507 | 0.0019 |
| Our DFT code | r2scan+rvv10 | 500 | Cs4Sr2Rh2Cl14 | 31.354 | 10 | −57872.78462 | 3.0065 5.1133 | −0.485 | 0.0024 |
| Our DFT code | r2scan+rvv10 | 500 | Cs4Sr2Rh2Cl14 | 31.884 | 10 | −57872.54614 | 2.8712 5.0000 | −0.546 | 0.0010 |
| Our DFT code | r2scan+rvv10 | 500 | Cs4Sr2Rh2Cl14 | 31.916 | 10 | −57872.54629 | 2.8618 4.9928 | −0.557 | 0.0013 |
| Our DFT code | r2scan+rvv10 | 500 | Cs4Sr2Rh2Cl14 | 32.442 | 10 | −57872.27371 | 2.7354 4.8881 | −0.617 | 0.0003 |
| Our DFT code | r2scan+rvv10 | 500 | Cs4Sr2Rh2Cl14 | 32.525 | 10 | −57872.27405 | 2.7123 4.8679 | −0.649 | 0.0018 |
| Our DFT code | r2scan+rvv10 | 500 | Cs4Sr2Rh2Cl14 | 33.103 | 10 | −57872.21865 | 2.6272 4.8127 | −0.507 | 0.0006 |
| Our DFT code | r2scan+rvv10 | 500 | Cs4Sr2Rh2Cl14 | 32.660 | 10 | −57872.27917 | 2.7371 4.9376 | −0.692 | 0.0010 |
| Our DFT code | r2scan+rvv10 | 500 | Cs4Sr2Rh2Cl14 | 31.841 | 10 | −57872.35642 | 2.9618 5.1606 | −0.830 | 0.0002 |
| Our DFT code | r2scan+rvv10 | 500 | Cs4Sr2Rh2Cl14 | 30.937 | 10 | −57872.42225 | 3.2451 5.4172 | −0.905 | 0.0011 |
| Our DFT code | r2scan+rvv10 | 500 | Cs4Sr2Rh2Cl14 | 29.910 | 10 | −57872.44407 | 3.5514 5.6884 | −0.587 | 0.0001 |
| Our DFT code | r2scan+rvv10 | 500 | Cs4Sr2Rh2Cl14 | 30.111 | 10 | −57872.45325 | 3.4990 5.6414 | −0.645 | 0.0004 |
| Our DFT code | r2scan+rvv10 | 500 | Cs4Sr2Rh2Cl14 | 30.029 | 10 | −57872.45703 | 3.5356 5.6730 | −0.591 | 0.0015 |
| Our DFT code | r2scan+rvv10 | 500 | Cs4Sr2Rh2Cl14 | 29.903 | 10 | −57872.45853 | 3.5852 5.7169 | −0.522 | 0.0013 |
| Our DFT code | r2scan+rvv10 | 500 | Cs4Sr2Rh2Cl14 | 29.883 | 10 | −57872.45861 | 3.5920 5.7230 | −0.511 | 0.0016 |
| Our DFT code | r2scan+rvv10 | 500 | Cs4Sr2Rh2Cl14 | 32.224 | 10 | −57872.41488 | 2.7836 4.9279 | −0.608 | 0.0003 |
| Our DFT code | r2scan+rvv10 | 500 | Cs4Sr2Rh2Cl14 | 32.818 | 10 | −57872.29744 | 2.6788 4.8639 | −0.374 | 0.0019 |
| Our DFT code | r2scan+rvv10 | 500 | Cs4Sr2Rh2Cl14 | 32.440 | 10 | −57872.35778 | 2.7755 4.9788 | −0.604 | 0.0013 |
| Our DFT code | r2scan+rvv10 | 500 | Cs4Sr2Rh2Cl14 | 31.702 | 10 | −57872.43793 | 2.9778 5.1862 | −0.786 | 0.0019 |
| Our DFT code | r2scan+rvv10 | 500 | Cs4Sr2Rh2Cl14 | 30.861 | 10 | −57872.50123 | 3.2397 5.4285 | −0.870 | 0.0003 |
| Our DFT code | r2scan+rvv10 | 500 | Cs4Sr2Rh2Cl14 | 29.872 | 10 | −57872.52111 | 3.5378 5.6957 | −0.569 | 0.0026 |
| Our DFT code | r2scan+rvv10 | 500 | Cs4Sr2Rh2Cl14 | 30.094 | 10 | −57872.53622 | 3.4802 5.6441 | −0.630 | 0.0014 |
| Our DFT code | r2scan+rvv10 | 500 | Cs4Sr2Rh2Cl14 | 29.971 | 10 | −57872.54696 | 3.5379 5.6941 | −0.543 | 0.0006 |
| Our DFT code | r2scan+rvv10 | 500 | Cs4Sr2Rh2Cl14 | 29.738 | 10 | −57872.55053 | 3.6262 5.7724 | −0.421 | 0.0015 |
| Our DFT code | r2scan+rvv10 | 500 | Cs4Sr2Rh2Cl14 | 29.692 | 10 | −57872.55072 | 3.6410 5.7861 | −0.403 | 0.0019 |
| Our DFT code | r2scan+rvv10 | 500 | Cs4Sr2Rh2Cl14 | 32.376 | 10 | −57872.34567 | 2.7468 4.8971 | −0.631 | 0.0003 |
| Our DFT code | r2scan+rvv10 | 500 | Cs4Sr2Rh2Cl14 | 32.672 | 10 | −57872.20016 | 2.6786 4.8392 | −0.663 | 0.0016 |
